# More states and competing phases in DFT: Ta3Al5Te12N2

DFT here is VASP in r²SCAN+rVV10.

S22, as DFT relaxed it:
P1; a 7.874, b 10.940, c 15.770, α 82.1, β 89.3, γ 78.0
Ta 0.244 0.471 0.241
Ta 0.020 0.507 0.099
Ta 0.956 0.427 0.357
Ta 0.772 0.375 0.211
Ta 0.452 0.506 0.099
Ta 0.553 0.425 0.357
Al 0.161 0.782 0.280
Al 0.304 0.232 0.601
Al 0.643 0.827 0.883
Al 0.106 0.091 0.814
Al 0.628 0.893 0.678
Al 0.645 0.774 0.261
Al 0.810 0.216 0.618
Al 0.176 0.827 0.879
Al 0.574 0.090 0.816
Al 0.165 0.894 0.676
Te 0.950 0.684 0.919
Te 0.005 0.371 0.552
Te 0.828 0.140 0.158
Te 0.855 0.916 0.300
Te 0.174 0.709 0.126
Te 0.305 0.254 0.360
Te 0.370 0.002 0.566
Te 0.178 0.020 0.983
Te 0.210 0.583 0.397
Te 0.775 0.378 0.032
Te 0.640 0.656 0.668
Te 0.293 0.260 0.766
Te 0.456 0.655 0.915
Te 0.529 0.367 0.551
Te 0.302 0.268 0.144
Te 0.361 0.936 0.267
Te 0.687 0.678 0.118
Te 0.817 0.218 0.371
Te 0.874 0.980 0.582
Te 0.534 0.017 0.985
Te 0.696 0.618 0.405
Te 0.266 0.405 0.981
Te 0.286 0.660 0.659
Te 0.796 0.241 0.786
N 0.981 0.459 0.231
N 0.619 0.935 0.784
N 0.514 0.458 0.230
N 0.146 0.937 0.782
Ta has 5 to 7 Te/N at 1.99–3.20 Å; Al has 4 Te/N at 1.79–2.85 Å; Te–Te contacts of 2.78–3.06 Å.

The relaxation of S22 on the coarser k-mesh, printed by the script:
step    energy/eV  volume/Å³  force/(eV/Å)  pressure/GPa  cycles
   1  -1035.44273   1280.901        0.4382          1.06      13
   2  -1035.49129    1306.63        0.4071         0.691      15
   3  -1035.53056   1335.235        0.4635        -0.092      15
   4  -1035.57878   1325.463        0.1873        -0.273      16
   5  -1035.59844   1315.304        0.1424         0.061      12
   6  -1035.60603   1319.254        0.0378         0.034      15
   7  -1035.86922   1319.254        0.0842        -0.014      13
   8  -1035.82383   1293.771         0.293         0.293      13
   9  -1035.87162   1310.577         0.094         0.084      15
  10  -1035.87114   1319.902        0.0919        -0.074      12
  11  -1035.87675   1316.182        0.0179         0.011      13

VASP's OSZICAR for S22, on the final 3×2×2 k-mesh:
       N       E                     dE             d eps       ncg     rms          rms(c)
DAV:   1    -0.103611647263E+04   -0.10361E+04   -0.11293E+01  3208   0.103E+01    0.826E+01
DAV:   2    -0.103590890151E+04    0.20757E+00   -0.10793E+00  4192   0.463E+00    0.513E+01
DAV:   3    -0.103668333491E+04   -0.77443E+00   -0.11004E+00  4136   0.512E+00    0.672E+00
DAV:   4    -0.103582518271E+04    0.85815E+00   -0.53034E-01  4024   0.361E+00    0.303E+00
DAV:   5    -0.103587304063E+04   -0.47858E-01   -0.19090E-01  3520   0.148E+00    0.149E+00
DAV:   6    -0.103587638668E+04   -0.33460E-02   -0.66297E-02  4416   0.639E-01    0.118E+00
DAV:   7    -0.103587655031E+04   -0.16363E-03   -0.51220E-03  4176   0.240E-01    0.682E-01
DAV:   8    -0.103587737448E+04   -0.82417E-03   -0.42189E-03  4544   0.194E-01    0.341E-01
DAV:   9    -0.103587669756E+04    0.67691E-03   -0.13060E-03  4288   0.173E-01    0.221E-01
DAV:  10    -0.103587674986E+04   -0.52302E-04   -0.14586E-03  4520   0.910E-02    0.119E-01
DAV:  11    -0.103587675362E+04   -0.37554E-05   -0.11142E-04  3416   0.291E-02
   1 F= -.10358768E+04 E0= -.10358768E+04  d E =-.792988E-07

S23, as DFT relaxed it:
P1; a 7.857, b 10.490, c 16.497, α 98.4, β 95.7, γ 92.9
Ta 0.192 0.439 0.778
Ta 0.523 0.543 0.888
Ta 0.465 0.406 0.651
Ta 0.704 0.351 0.785
Ta 0.926 0.549 0.889
Ta 0.888 0.414 0.649
Al 0.707 0.797 0.718
Al 0.108 0.221 0.392
Al 0.297 0.777 0.155
Al 0.326 0.085 0.180
Al 0.325 0.907 0.323
Al 0.201 0.798 0.729
Al 0.608 0.240 0.393
Al 0.765 0.833 0.124
Al 0.800 0.097 0.198
Al 0.795 0.888 0.322
Te 0.005 0.691 0.072
Te 0.376 0.372 0.459
Te 0.576 0.121 0.826
Te 0.960 0.941 0.689
Te 0.729 0.757 0.871
Te 0.165 0.247 0.635
Te 0.593 0.002 0.426
Te 0.722 0.036 0.036
Te 0.673 0.600 0.600
Te 0.730 0.381 0.961
Te 0.347 0.652 0.296
Te 0.086 0.245 0.230
Te 0.522 0.654 0.073
Te 0.888 0.373 0.455
Te 0.093 0.206 0.830
Te 0.450 0.935 0.682
Te 0.234 0.708 0.869
Te 0.669 0.204 0.625
Te 0.086 0.975 0.420
Te 0.369 0.055 0.022
Te 0.186 0.576 0.631
Te 0.218 0.417 0.951
Te 0.702 0.645 0.326
Te 0.577 0.266 0.237
N 0.478 0.458 0.773
N 0.312 0.934 0.218
N 0.916 0.480 0.769
N 0.791 0.936 0.222
Ta has 5 or 7 Te/N at 1.97–3.02 Å; Al has 4 Te/N at 1.78–2.84 Å; Te–Te contacts of 2.78–2.90 Å.

The relaxation of S23 on the coarser k-mesh, printed by the script:
step    energy/eV  volume/Å³  force/(eV/Å)  pressure/GPa  cycles
   1  -1035.43433   1299.156        0.5183         1.002      15
   2  -1035.48751   1325.243        0.5052         0.622      21
   3  -1035.63327   1332.197        0.1951          0.15      14
   4  -1035.65791   1334.221        0.0995        -0.033      12
   5  -1035.66514   1334.988        0.0963        -0.048      12
   6  -1035.67048   1334.771        0.0475        -0.004      12
   7  -1035.67246   1336.065         0.034         0.003      12
   8  -1035.87711   1336.065        0.1977        -0.034      13
   9  -1035.85009   1309.462        0.1885         0.317      14
  10  -1035.89037   1334.954          0.05        -0.006      19
  11  -1035.89017   1333.093        0.0548         0.021      12
  12   -1035.6551   1334.954        0.1873         0.021      11
  13   -1035.6345   1361.773        0.1662        -0.283      17
  14  -1035.66191   1332.317        0.1458         0.026      13
  15  -1035.67059   1336.642        0.0692        -0.013      12
  16  -1035.67154   1335.613        0.0646         0.022      12
  17  -1035.67345   1336.109        0.0233        -0.005      14
  18   -1035.8777   1336.109        0.1901        -0.024      12
  19  -1035.85223   1309.504        0.1763         0.319      13
  20  -1035.88902   1335.359        0.0725         -0.02      17
  21   -1035.8912   1333.956        0.0497         0.034      12
  22  -1035.89265   1335.234        0.0257         0.003      13

VASP's OSZICAR for S23, on the final 3×3×2 k-mesh:
       N       E                     dE             d eps       ncg     rms          rms(c)
DAV:   1    -0.103607330581E+04   -0.10361E+04   -0.11357E+01  4410   0.107E+01    0.836E+01
DAV:   2    -0.103592365693E+04    0.14965E+00   -0.10328E+00  5250   0.369E+00    0.525E+01
DAV:   3    -0.103644403796E+04   -0.52038E+00   -0.14889E+00  5280   0.404E+00    0.555E+00
DAV:   4    -0.103586519210E+04    0.57885E+00   -0.15084E+00  5385   0.314E+00    0.209E+00
DAV:   5    -0.103588944563E+04   -0.24254E-01   -0.18630E-01  4530   0.121E+00    0.168E+00
DAV:   6    -0.103589304153E+04   -0.35959E-02   -0.42497E-02  5745   0.509E-01    0.152E+00
DAV:   7    -0.103589285720E+04    0.18433E-03   -0.29718E-03  5430   0.135E-01    0.908E-01
DAV:   8    -0.103589258905E+04    0.26815E-03   -0.19567E-03  5490   0.141E-01    0.248E-01
DAV:   9    -0.103589265994E+04   -0.70889E-04   -0.10745E-03  5385   0.889E-02    0.959E-02
DAV:  10    -0.103589265704E+04    0.28977E-05   -0.27226E-04  5535   0.420E-02    0.907E-02
DAV:  11    -0.103589266020E+04   -0.31565E-05   -0.15007E-05  2940   0.115E-02
   1 F= -.10358927E+04 E0= -.10358927E+04  d E =-.751075E-12

S25, as DFT relaxed it:
P1; a 7.859, b 10.689, c 16.969, α 77.4, β 81.5, γ 86.7
Ta 0.259 0.649 0.775
Ta 0.040 0.458 0.882
Ta 0.112 0.599 0.642
Ta 0.776 0.543 0.765
Ta 0.446 0.457 0.881
Ta 0.515 0.598 0.642
Al 0.805 0.210 0.725
Al 0.383 0.788 0.384
Al 0.174 0.176 0.112
Al 0.165 0.916 0.198
Al 0.132 0.128 0.309
Al 0.325 0.200 0.721
Al 0.871 0.796 0.401
Al 0.706 0.169 0.102
Al 0.698 0.906 0.189
Al 0.647 0.124 0.296
Te 0.445 0.315 0.055
Te 0.118 0.653 0.460
Te 0.131 0.869 0.822
Te 0.584 0.047 0.721
Te 0.765 0.290 0.864
Te 0.309 0.809 0.617
Te 0.853 0.035 0.412
Te 0.812 0.964 0.026
Te 0.342 0.405 0.605
Te 0.397 0.383 0.382
Te 0.104 0.372 0.311
Te 0.430 0.756 0.229
Te 0.940 0.344 0.062
Te 0.617 0.645 0.459
Te 0.719 0.615 0.911
Te 0.083 0.080 0.681
Te 0.259 0.252 0.866
Te 0.800 0.764 0.648
Te 0.370 0.028 0.401
Te 0.163 0.969 0.036
Te 0.831 0.432 0.620
Te 0.210 0.617 0.949
Te 0.668 0.374 0.260
Te 0.928 0.744 0.253
N 0.052 0.542 0.763
N 0.155 0.077 0.213
N 0.498 0.543 0.763
N 0.679 0.067 0.203
Ta has 5 or 6 Te/N at 1.99–3.04 Å; Al has 4 Te/N at 1.78–2.81 Å; Te–Te contacts of 2.76–3.16 Å.

The relaxation of S25 on the coarser k-mesh, printed by the script:
step    energy/eV  volume/Å³  force/(eV/Å)  pressure/GPa  cycles
   1  -1035.36494   1342.726        0.5948         1.006      13
   2  -1035.40986   1369.715        0.6047         0.625      50
   3  -1035.55426   1374.186        0.1345         0.252      13
   4  -1035.57092   1379.126        0.0654        -0.039      13
   5  -1035.57525   1379.383        0.0392         0.001      11
   6  -1035.57045   1376.471        0.0859        -0.026      14
   7  -1035.57311   1376.879        0.0219        -0.006      15
   8   -1035.8716   1376.878        0.1594        -0.065      11
   9  -1035.84157   1349.471        0.1596         0.293      13
  10  -1035.88312   1375.423        0.1228         0.003      17
  11  -1035.88883   1375.746        0.0357         0.018      15

VASP's OSZICAR for S25, on the final 3×3×2 k-mesh:
       N       E                     dE             d eps       ncg     rms          rms(c)
DAV:   1    -0.103610552154E+04   -0.10361E+04   -0.11276E+01  4120   0.107E+01    0.833E+01
DAV:   2    -0.103589285762E+04    0.21266E+00   -0.12561E+00  5144   0.413E+00    0.527E+01
DAV:   3    -0.103594554507E+04   -0.52687E-01   -0.58351E-01  4736   0.262E+00    0.393E+00
DAV:   4    -0.103589171681E+04    0.53828E-01   -0.20642E-01  4792   0.169E+00    0.141E+00
DAV:   5    -0.103588799789E+04    0.37189E-02   -0.47010E-02  4376   0.771E-01    0.117E+00
DAV:   6    -0.103588846827E+04   -0.47037E-03   -0.14101E-02  5560   0.303E-01    0.109E+00
DAV:   7    -0.103588859066E+04   -0.12239E-03   -0.32732E-03  5608   0.173E-01    0.556E-01
DAV:   8    -0.103588880503E+04   -0.21437E-03   -0.11350E-03  4688   0.109E-01    0.208E-01
DAV:   9    -0.103588878930E+04    0.15726E-04   -0.56528E-04  5200   0.752E-02    0.110E-01
DAV:  10    -0.103588879210E+04   -0.28044E-05   -0.11819E-04  4296   0.248E-02
   1 F= -.10358888E+04 E0= -.10358888E+04  d E =-.199331E-08

S26, as DFT relaxed it:
P1; a 7.798, b 10.991, c 15.873, α 93.1, β 93.0, γ 107.9
Ta 0.389 0.417 0.781
Ta 0.141 0.509 0.894
Ta 0.064 0.409 0.651
Ta 0.825 0.326 0.789
Ta 0.738 0.512 0.895
Ta 0.652 0.419 0.648
Al 0.541 0.795 0.735
Al 0.277 0.250 0.405
Al 0.344 0.864 0.121
Al 0.891 0.085 0.251
Al 0.442 0.925 0.334
Al 0.056 0.790 0.725
Al 0.768 0.285 0.378
Al 0.887 0.885 0.106
Al 0.358 0.106 0.190
Al 0.089 0.887 0.276
Te 0.179 0.615 0.087
Te 0.086 0.394 0.457
Te 0.877 0.094 0.833
Te 0.365 0.951 0.695
Te 0.506 0.674 0.875
Te 0.282 0.250 0.633
Te 0.221 0.006 0.434
Te 0.625 0.942 0.034
Te 0.423 0.582 0.634
Te 0.873 0.331 0.967
Te 0.019 0.651 0.316
Te 0.208 0.275 0.244
Te 0.826 0.628 0.078
Te 0.590 0.417 0.450
Te 0.426 0.181 0.833
Te 0.851 0.928 0.683
Te 0.035 0.727 0.878
Te 0.752 0.207 0.621
Te 0.760 0.048 0.404
Te 0.191 0.015 0.037
Te 0.950 0.615 0.600
Te 0.397 0.383 0.961
Te 0.382 0.689 0.360
Te 0.708 0.247 0.206
N 0.107 0.438 0.776
N 0.327 0.943 0.230
N 0.685 0.466 0.770
N 0.921 0.935 0.218
Ta has 5 to 7 Te/N at 1.97–3.16 Å; Al has 4 Te/N at 1.79–2.76 Å; Te–Te contacts of 2.78–3.15 Å.

The relaxation of S26 on the coarser k-mesh, printed by the script:
step    energy/eV  volume/Å³  force/(eV/Å)  pressure/GPa  cycles
   1  -1035.26731   1249.616        0.4513         1.104      13
   2  -1035.31915   1274.722        0.4478         0.632      20
   3  -1035.41352   1280.862        0.1037        -0.021      15
   4  -1035.42124   1280.617         0.051        -0.036      17
   5  -1035.42469   1280.099        0.0372         0.012      15
   6  -1035.61253   1280.099        0.1123        -0.034      11
   7  -1035.57726   1257.056        0.1226         0.312      14
   8  -1035.63444   1281.083        0.1699         0.002      14
   9  -1035.65818   1281.475        0.2032          0.02      16
  10  -1035.68644   1282.232        0.2805         0.036      16
  11  -1035.70917   1282.835        0.3437         0.064      13
  12  -1035.73562   1285.876        0.3267         0.018      15
  13  -1035.50649   1285.876        0.3202         0.054      15
  14   -1035.4785   1311.592        0.3268        -0.294      16
  15  -1035.62742   1285.096        0.2196        -0.009      13
  16  -1035.64644   1286.006         0.144         0.013      13
  17  -1035.65345   1288.581        0.0937        -0.014      14
  18  -1035.65712   1289.623        0.0664         0.003      14
  19  -1035.65986   1290.275        0.0526         0.008      14
  20  -1035.66108   1291.203        0.0207        -0.007      15
  21  -1035.81142   1291.203        0.1556        -0.021      12
  22  -1035.77945   1265.491        0.1604         0.353      13
  23  -1035.82147   1288.461        0.0875         0.034      18
  24  -1035.82596   1287.911        0.0458         0.025      13
  25  -1035.82703   1288.885        0.0254        -0.004      15

VASP's OSZICAR for S26, on the final 3×3×2 k-mesh:
       N       E                     dE             d eps       ncg     rms          rms(c)
DAV:   1    -0.103587515058E+04   -0.10359E+04   -0.11336E+01  4335   0.101E+01    0.826E+01
DAV:   2    -0.103582638105E+04    0.48770E-01   -0.73295E-01  6060   0.300E+00    0.534E+01
DAV:   3    -0.103585029759E+04   -0.23917E-01   -0.30186E-01  4875   0.163E+00    0.181E+00
DAV:   4    -0.103582837000E+04    0.21928E-01   -0.83182E-02  5145   0.987E-01    0.103E+00
DAV:   5    -0.103582696793E+04    0.14021E-02   -0.16763E-02  4710   0.395E-01    0.792E-01
DAV:   6    -0.103582692662E+04    0.41312E-04   -0.35015E-03  5445   0.177E-01    0.487E-01
DAV:   7    -0.103582711815E+04   -0.19153E-03   -0.17910E-03  5835   0.130E-01    0.159E-01
DAV:   8    -0.103582699588E+04    0.12227E-03   -0.59357E-04  5385   0.102E-01    0.769E-02
DAV:   9    -0.103582701385E+04   -0.17973E-04   -0.28186E-04  5430   0.494E-02    0.515E-02
DAV:  10    -0.103582701421E+04   -0.35469E-06   -0.31244E-05  3870   0.193E-02
   1 F= -.10358270E+04 E0= -.10358270E+04  d E =-.468712E-07

S27, as DFT relaxed it:
P1; a 7.821, b 11.020, c 15.802, α 93.2, β 93.2, γ 107.4
Ta 0.405 0.418 0.781
Ta 0.156 0.507 0.894
Ta 0.078 0.405 0.649
Ta 0.844 0.326 0.788
Ta 0.755 0.512 0.894
Ta 0.666 0.416 0.646
Al 0.550 0.789 0.732
Al 0.293 0.254 0.399
Al 0.365 0.866 0.120
Al 0.909 0.101 0.245
Al 0.460 0.931 0.330
Al 0.070 0.789 0.721
Al 0.780 0.278 0.373
Al 0.916 0.887 0.101
Al 0.252 0.068 0.187
Al 0.102 0.880 0.281
Te 0.201 0.617 0.086
Te 0.095 0.389 0.455
Te 0.885 0.092 0.832
Te 0.375 0.946 0.694
Te 0.519 0.673 0.875
Te 0.300 0.249 0.632
Te 0.247 0.015 0.433
Te 0.648 0.945 0.037
Te 0.435 0.578 0.632
Te 0.890 0.332 0.968
Te 0.019 0.648 0.321
Te 0.228 0.289 0.238
Te 0.849 0.632 0.081
Te 0.606 0.412 0.449
Te 0.429 0.183 0.833
Te 0.859 0.924 0.683
Te 0.048 0.722 0.875
Te 0.769 0.205 0.620
Te 0.783 0.039 0.398
Te 0.205 0.005 0.024
Te 0.961 0.610 0.599
Te 0.418 0.384 0.962
Te 0.385 0.696 0.368
Te 0.701 0.240 0.208
N 0.123 0.435 0.775
N 0.331 0.934 0.228
N 0.700 0.464 0.770
N 0.999 0.970 0.209
Ta has 5 to 7 Te/N at 1.97–3.29 Å; Al has 4 Te/N at 1.86–2.74 Å; Te–Te contacts of 2.79–2.95 Å.

The relaxation of S27 on the coarser k-mesh, printed by the script:
step    energy/eV  volume/Å³  force/(eV/Å)  pressure/GPa  cycles
   1  -1035.38922   1255.861        0.4726         1.043      14
   2  -1035.43589   1281.114        0.4757         0.589      23
   3  -1035.53808   1285.918        0.2186         0.167      15
   4  -1035.56505   1288.248        0.1748        -0.072      14
   5  -1035.57303   1288.947         0.083         -0.04      14
   6  -1035.57821   1290.925        0.0753             0      14
   7  -1035.58158   1292.901        0.0542         0.028      14
   8  -1035.58372   1294.468        0.0437         0.015      14
   9  -1035.58561     1295.7        0.0196             0      14
  10  -1035.73211     1295.7        0.1798        -0.023      11
  11  -1035.69982   1269.918        0.1761         0.373      14
  12  -1035.74241   1293.399        0.0582         0.035      19
  13  -1035.74545    1293.03        0.0465         0.024      13
  14   -1035.7467   1293.629        0.0232        -0.006      15

VASP's OSZICAR for S27, on the final 3×2×2 k-mesh:
       N       E                     dE             d eps       ncg     rms          rms(c)
DAV:   1    -0.103584496228E+04   -0.10358E+04   -0.11471E+01  3264   0.105E+01    0.805E+01
DAV:   2    -0.103574877534E+04    0.96187E-01   -0.79395E-01  4608   0.380E+00    0.517E+01
DAV:   3    -0.103593528126E+04   -0.18651E+00   -0.60191E-01  3920   0.293E+00    0.370E+00
DAV:   4    -0.103573453868E+04    0.20074E+00   -0.18156E-01  3952   0.219E+00    0.114E+00
DAV:   5    -0.103574333811E+04   -0.87994E-02   -0.67094E-02  3624   0.860E-01    0.112E+00
DAV:   6    -0.103574364446E+04   -0.30636E-03   -0.17900E-02  4264   0.332E-01    0.879E-01
DAV:   7    -0.103574372990E+04   -0.85439E-04   -0.27067E-03  4544   0.168E-01    0.432E-01
DAV:   8    -0.103574406331E+04   -0.33341E-03   -0.11120E-03  3984   0.103E-01    0.250E-01
DAV:   9    -0.103574390867E+04    0.15464E-03   -0.38059E-04  4080   0.795E-02    0.899E-02
DAV:  10    -0.103574392595E+04   -0.17275E-04   -0.30527E-04  4328   0.384E-02    0.685E-02
DAV:  11    -0.103574392452E+04    0.14282E-05   -0.13104E-05  2208   0.132E-02
   1 F= -.10357439E+04 E0= -.10357439E+04  d E =-.138023E-07

S28, as DFT relaxed it:
P1; a 7.784, b 11.054, c 15.834, α 92.3, β 97.9, γ 107.7
Ta 0.384 0.419 0.781
Ta 0.152 0.506 0.895
Ta 0.033 0.406 0.648
Ta 0.820 0.326 0.788
Ta 0.756 0.514 0.895
Ta 0.622 0.415 0.646
Al 0.519 0.788 0.734
Al 0.200 0.255 0.383
Al 0.458 0.817 0.158
Al 0.939 0.073 0.150
Al 0.356 0.915 0.325
Al 0.036 0.788 0.727
Al 0.707 0.282 0.367
Al 0.080 0.873 0.155
Al 0.419 0.068 0.148
Al 0.879 0.935 0.317
Te 0.242 0.594 0.084
Te 0.028 0.396 0.453
Te 0.864 0.092 0.831
Te 0.336 0.943 0.695
Te 0.520 0.678 0.879
Te 0.248 0.245 0.631
Te 0.178 0.013 0.429
Te 0.614 0.980 0.051
Te 0.390 0.577 0.631
Te 0.894 0.332 0.968
Te 0.329 0.680 0.361
Te 0.091 0.299 0.226
Te 0.909 0.631 0.100
Te 0.528 0.401 0.447
Te 0.410 0.184 0.832
Te 0.819 0.922 0.683
Te 0.051 0.727 0.883
Te 0.717 0.204 0.620
Te 0.684 0.045 0.400
Te 0.134 0.038 0.032
Te 0.909 0.611 0.600
Te 0.429 0.386 0.963
Te 0.628 0.706 0.276
Te 0.589 0.301 0.208
N 0.100 0.434 0.775
N 0.330 0.917 0.206
N 0.677 0.465 0.771
N 0.951 0.944 0.215
Ta has 5 to 7 Te/N at 1.97–3.29 Å; Al has 4 Te/N at 1.77–2.77 Å; Te–Te contacts of 2.79–2.94 Å.

The relaxation of S28 on the coarser k-mesh, printed by the script:
step    energy/eV  volume/Å³  force/(eV/Å)  pressure/GPa  cycles
   1  -1035.53793   1246.199        0.4677         1.055      30
   2  -1035.58663   1271.248        0.4725          0.59      20
   3  -1035.68388   1277.307        0.2066         0.127      18
   4  -1035.69484   1280.304        0.1209        -0.067      17
   5  -1035.70762   1281.338        0.0503        -0.047      17
   6  -1035.71043   1281.348        0.0474        -0.001      18
   7  -1035.71259   1281.519        0.0377         0.011      20
   8  -1035.85972   1281.519        0.1733        -0.003      13
   9  -1035.82968   1307.278        0.2044        -0.349      14
  10  -1035.87015   1281.939        0.0494         0.006      17
  11  -1035.87157   1280.192        0.0485         0.043      14
  12  -1035.87195   1281.867        0.0401        -0.012      15
  13  -1035.87304   1280.618        0.0181         0.019      14

VASP's OSZICAR for S28, on the final 3×2×2 k-mesh:
       N       E                     dE             d eps       ncg     rms          rms(c)
DAV:   1    -0.103655020284E+04   -0.10366E+04   -0.10999E+01  3116   0.108E+01    0.781E+01
DAV:   2    -0.103592357036E+04    0.62663E+00   -0.16088E+00  4088   0.540E+00    0.499E+01
DAV:   3    -0.103686012930E+04   -0.93656E+00   -0.12725E+00  4024   0.546E+00    0.779E+00
DAV:   4    -0.103585180813E+04    0.10083E+01   -0.68318E-01  3872   0.425E+00    0.167E+00
DAV:   5    -0.103588116091E+04   -0.29353E-01   -0.27164E-01  3448   0.180E+00    0.180E+00
DAV:   6    -0.103587912552E+04    0.20354E-02   -0.79104E-02  4648   0.717E-01    0.215E+00
DAV:   7    -0.103587874844E+04    0.37709E-03   -0.10396E-02  3976   0.220E-01    0.137E+00
DAV:   8    -0.103587748740E+04    0.12610E-02   -0.25774E-03  3952   0.157E-01    0.686E-01
DAV:   9    -0.103587863100E+04   -0.11436E-02   -0.21771E-03  3736   0.138E-01    0.445E-01
DAV:  10    -0.103587774093E+04    0.89007E-03   -0.82771E-04  3696   0.118E-01    0.198E-01
DAV:  11    -0.103587788547E+04   -0.14453E-03   -0.62354E-04  3664   0.471E-02    0.147E-01
DAV:  12    -0.103587787668E+04    0.87860E-05   -0.43920E-05  3176   0.218E-02
   1 F= -.10358779E+04 E0= -.10358765E+04  d E =-.279575E-02

S29, as DFT relaxed it:
P1; a 7.845, b 10.885, c 15.834, α 97.9, β 92.7, γ 95.0
Ta 0.761 0.455 0.775
Ta 0.073 0.531 0.897
Ta 0.044 0.412 0.646
Ta 0.244 0.352 0.788
Ta 0.480 0.532 0.895
Ta 0.446 0.414 0.646
Al 0.783 0.789 0.728
Al 0.697 0.217 0.403
Al 0.365 0.819 0.122
Al 0.898 0.069 0.194
Al 0.395 0.890 0.327
Al 0.303 0.796 0.721
Al 0.204 0.235 0.383
Al 0.839 0.810 0.126
Al 0.424 0.079 0.190
Al 0.895 0.889 0.335
Te 0.081 0.670 0.081
Te 0.972 0.365 0.454
Te 0.151 0.126 0.838
Te 0.050 0.925 0.688
Te 0.797 0.696 0.873
Te 0.943 0.697 0.412
Te 0.664 0.988 0.435
Te 0.812 0.002 0.026
Te 0.760 0.577 0.622
Te 0.264 0.371 0.971
Te 0.351 0.656 0.347
Te 0.690 0.240 0.238
Te 0.569 0.647 0.077
Te 0.476 0.372 0.454
Te 0.729 0.249 0.655
Te 0.566 0.948 0.723
Te 0.296 0.732 0.874
Te 0.223 0.208 0.625
Te 0.174 0.010 0.422
Te 0.457 0.015 0.023
Te 0.264 0.604 0.600
Te 0.764 0.377 0.932
Te 0.678 0.619 0.288
Te 0.179 0.231 0.213
N 0.037 0.459 0.773
N 0.396 0.925 0.220
N 0.482 0.456 0.773
N 0.883 0.916 0.225
Ta has 5 or 6 Te/N at 2.00–3.05 Å; Al has 4 Te/N at 1.79–2.88 Å; Te–Te contacts of 2.78–3.19 Å.

The relaxation of S29 on the coarser k-mesh, printed by the script:
step    energy/eV  volume/Å³  force/(eV/Å)  pressure/GPa  cycles
   1  -1035.34204   1298.873        0.6624         1.055      12
   2  -1035.38825   1324.968        0.6507          0.66      15
   3  -1035.50797    1326.84        0.2166         0.398      12
   4   -1035.4805   1341.065        0.6095        -0.025      12
   5  -1035.52887   1338.155        0.1603        -0.218      16
   6  -1035.54334   1336.446        0.0483        -0.028      13
   7  -1035.54405   1335.097        0.0245         0.001      14
   8  -1035.84573   1335.097        0.1578        -0.055      12
   9  -1035.82358   1308.975        0.1553         0.285      13
  10  -1035.86113    1332.66        0.0896        -0.015      15
  11  -1035.86399   1329.989         0.056         0.041      12
  12  -1035.86536    1331.67         0.028         0.001      14

VASP's OSZICAR for S29, on the final 3×2×2 k-mesh:
       N       E                     dE             d eps       ncg     rms          rms(c)
DAV:   1    -0.103597580767E+04   -0.10360E+04   -0.11113E+01  3192   0.105E+01    0.826E+01
DAV:   2    -0.103586817154E+04    0.10764E+00   -0.92362E-01  4264   0.369E+00    0.528E+01
DAV:   3    -0.103590032751E+04   -0.32156E-01   -0.48441E-01  3848   0.216E+00    0.272E+00
DAV:   4    -0.103586798151E+04    0.32346E-01   -0.14411E-01  3872   0.134E+00    0.132E+00
DAV:   5    -0.103586502608E+04    0.29554E-02   -0.32393E-02  3608   0.628E-01    0.105E+00
DAV:   6    -0.103586510704E+04   -0.80960E-04   -0.91836E-03  4352   0.245E-01    0.831E-01
DAV:   7    -0.103586539016E+04   -0.28312E-03   -0.34139E-03  4576   0.178E-01    0.496E-01
DAV:   8    -0.103586532106E+04    0.69097E-04   -0.76434E-04  4160   0.123E-01    0.123E-01
DAV:   9    -0.103586534680E+04   -0.25738E-04   -0.68834E-04  4288   0.667E-02    0.971E-02
DAV:  10    -0.103586533454E+04    0.12262E-04   -0.58121E-05  3008   0.275E-02
   1 F= -.10358653E+04 E0= -.10358653E+04  d E =-.501816E-09

S30, as DFT relaxed it:
P1; a 7.832, b 10.634, c 16.424, α 81.9, β 81.0, γ 87.2
Ta 0.218 0.516 0.764
Ta 0.883 0.441 0.881
Ta 0.960 0.562 0.639
Ta 0.701 0.624 0.777
Ta 0.476 0.444 0.883
Ta 0.556 0.563 0.639
Al 0.247 0.183 0.717
Al 0.317 0.774 0.416
Al 0.610 0.229 0.153
Al 0.136 0.919 0.192
Al 0.523 0.098 0.353
Al 0.764 0.179 0.710
Al 0.823 0.772 0.392
Al 0.143 0.170 0.102
Al 0.637 0.943 0.203
Al 0.881 0.128 0.270
Te 0.886 0.303 0.048
Te 0.063 0.619 0.450
Te 0.620 0.434 0.239
Te 0.020 0.024 0.711
Te 0.203 0.271 0.862
Te 0.246 0.728 0.650
Te 0.273 0.993 0.460
Te 0.279 0.961 0.029
Te 0.277 0.396 0.612
Te 0.647 0.609 0.954
Te 0.376 0.321 0.364
Te 0.384 0.782 0.251
Te 0.367 0.348 0.074
Te 0.569 0.618 0.452
Te 0.575 0.851 0.825
Te 0.522 0.042 0.678
Te 0.694 0.237 0.861
Te 0.756 0.771 0.618
Te 0.805 0.011 0.424
Te 0.621 0.003 0.044
Te 0.788 0.369 0.590
Te 0.158 0.602 0.915
Te 0.925 0.363 0.298
Te 0.878 0.762 0.226
N 0.940 0.516 0.762
N 0.649 0.100 0.242
N 0.494 0.515 0.762
N 0.064 0.079 0.201
Ta has 5 or 6 Te/N at 1.99–3.06 Å; Al has 4 Te/N at 1.78–2.77 Å; Te–Te contacts of 2.75–3.18 Å.

The relaxation of S30 on the coarser k-mesh, printed by the script:
step    energy/eV  volume/Å³  force/(eV/Å)  pressure/GPa  cycles
   1  -1035.33416   1307.238        0.6838         1.014      13
   2  -1035.37756   1332.794        0.6792         0.661      19
   3  -1035.50867   1334.807        0.2104         0.362      12
   4  -1035.51464   1338.123        0.2386        -0.091      12
   5  -1035.54564   1340.549        0.0882         -0.11      13
   6  -1035.54723   1339.465        0.0912          0.05      12
   7  -1035.55072   1339.351        0.0341         0.023      13
   8  -1035.79029   1339.351        0.1762        -0.026      13
   9  -1035.76503   1312.667        0.1635         0.335      14
  10  -1035.80203   1337.193        0.1741        -0.008      15
  11  -1035.80815   1337.257        0.0301         0.003      13

VASP's OSZICAR for S30, on the final 3×2×2 k-mesh:
       N       E                     dE             d eps       ncg     rms          rms(c)
DAV:   1    -0.103591492615E+04   -0.10359E+04   -0.11386E+01  3184   0.106E+01    0.838E+01
DAV:   2    -0.103580356589E+04    0.11136E+00   -0.75890E-01  4464   0.334E+00    0.527E+01
DAV:   3    -0.103582715101E+04   -0.23585E-01   -0.41677E-01  3776   0.172E+00    0.334E+00
DAV:   4    -0.103580863937E+04    0.18512E-01   -0.85102E-02  3984   0.101E+00    0.104E+00
DAV:   5    -0.103580761076E+04    0.10286E-02   -0.20133E-02  3640   0.440E-01    0.892E-01
DAV:   6    -0.103580769082E+04   -0.80067E-04   -0.60614E-03  4464   0.223E-01    0.570E-01
DAV:   7    -0.103580810118E+04   -0.41036E-03   -0.20293E-03  4296   0.120E-01    0.303E-01
DAV:   8    -0.103580804483E+04    0.56359E-04   -0.36359E-04  4456   0.887E-02    0.842E-02
DAV:   9    -0.103580807686E+04   -0.32035E-04   -0.32851E-04  4032   0.403E-02    0.608E-02
DAV:  10    -0.103580807309E+04    0.37696E-05   -0.27265E-05  2696   0.237E-02
   1 F= -.10358081E+04 E0= -.10358081E+04  d E =-.357153E-07
